# HSE06 under pressure for S1: Se4Si3Cl4

Its self-consistent runs, the preliminary ones and those for corrections included. Energies and band edges depend on the cutoff and k-points, and different programs and functionals share no zero. A gap that is reported also takes in k-points off these meshes
| Program | Functional | Cutoff (eV) | Cell | Å³/atom | k-points | Energy (eV) | Band edges on its mesh (eV) | Pressure (GPa) | Largest force (eV/Å) |
| --- | --- | --- | --- | --- | --- | --- | --- | --- | --- |
| Our DFT code | r2scan+rvv10 | 500 | Si6Se8Cl8 | 27.720 | 31 | −56329.35864 | 3.1428 6.0956 | −0.063 | 0.0020 |
| Our DFT code | r2scan+rvv10 | 500 | Si6Se8Cl8 | 27.999 | 31 | −56329.35003 | 3.0178 5.9714 | −0.236 | 0.0021 |
| Our DFT code | r2scan+rvv10 | 500 | Si6Se8Cl8 | 27.999 | 31 | −56329.35072 | 3.0339 6.0152 | −0.164 | 0.0023 |
| Our DFT code | r2scan+rvv10 | 500 | Si6Se8Cl8 | 27.999 | 31 | −56329.35410 | 3.0449 6.0038 | −0.140 | 0.0004 |
| Our DFT code | r2scan+rvv10 | 500 | Si6Se8Cl8 | 27.720 | 31 | −56329.35574 | 3.1419 6.0980 | −0.057 | 0.0007 |
| Our DFT code | r2scan+rvv10 | 500 | Si6Se8Cl8 | 27.720 | 31 | −56329.35839 | 3.1419 6.0940 | −0.068 | 0.0016 |
| Our DFT code | r2scan+rvv10 | 500 | Si6Se8Cl8 | 27.720 | 31 | −56329.35304 | 3.1461 6.0993 | −0.059 | 0.0004 |
| Our DFT code | r2scan+rvv10 | 500 | Si6Se8Cl8 | 27.172 | 31 | −56329.35620 | 3.3567 6.2782 | 0.163 | 0.0013 |
| Our DFT code | r2scan+rvv10 | 500 | Si6Se8Cl8 | 28.280 | 31 | −56329.34514 | 2.9325 5.9164 | −0.253 | 0.0006 |
| Our DFT code | hse06 | 500 | Si6Se8Cl8 | 27.720 | 6 | −56241.76103 | 2.7467 6.3768 |  |  |
| Our DFT code | r2scan+rvv10 | 500 | Si6Se8Cl8 | 27.172 | 10 | −56329.35539 | 3.3298 6.2799 |  |  |
| Our DFT code | r2scan+rvv10 | 500 | Si6Se8Cl8 | 27.720 | 10 | −56329.35802 | 3.1170 6.0970 |  |  |
| Our DFT code | r2scan+rvv10 | 500 | Si6Se8Cl8 | 28.280 | 10 | −56329.34463 | 2.9078 5.9175 |  |  |
| Our DFT code | hse06 | 500 | Si6Se8Cl8 | 27.172 | 6 | −56241.66393 | 2.9726 6.5250 |  |  |
| Our DFT code | hse06 | 500 | Si6Se8Cl8 | 27.720 | 6 | −56241.76178 | 2.7480 6.3464 |  |  |
| Our DFT code | hse06 | 500 | Si6Se8Cl8 | 28.280 | 6 | −56241.84322 | 2.5300 6.1710 |  |  |
